# Searches of neighbouring compositions: MnSnN6O18

DFT here is VASP in r²SCAN+rVV10. “The potential” is a learned interatomic potential.

The lowest states of the two searches for MnSnN4O13, in the potential:
group  atoms  Å³/atom  meV/atom
P1        38    14.08       0.0
P1        38    13.29       5.6
P1        38    13.16       8.5
P1        38    13.96      10.6
P1        38    12.62      12.2
P1        38    12.94      12.8
P1        38    13.36      43.5
P1        38    13.39      43.9
P1        38    12.59      47.1
P1        19    12.45      47.6
P1        38    13.23      50.7
P1        19    12.57      52.3

The lowest of them:
P1; a 6.827, b 7.387, c 10.830, α 83.9, β 85.2, γ 80.9
Mn 0.904 0.481 0.701
Mn 0.596 0.533 0.911
Sn 0.436 0.396 0.637
Sn 0.133 0.661 0.872
N 0.526 0.046 0.635
N 0.733 0.931 0.260
N 0.914 0.542 0.469
N 0.668 0.391 0.118
N 0.014 0.014 0.817
N 0.972 0.972 0.280
N 0.391 0.550 0.416
N 0.189 0.417 0.070
O 0.183 0.509 0.714
O 0.076 0.575 0.068
O 0.370 0.130 0.696
O 0.718 0.882 0.161
O 0.914 0.677 0.530
O 0.911 0.385 0.538
O 0.635 0.159 0.576
O 0.915 0.549 0.358
O 0.985 0.030 0.377
O 0.561 0.884 0.635
O 0.695 0.327 0.222
O 0.868 0.604 0.844
O 0.739 0.313 0.020
O 0.633 0.440 0.747
O 0.562 0.550 0.092
O 0.014 0.933 0.927
O 0.084 0.937 0.193
O 0.502 0.600 0.495
O 0.314 0.404 0.458
O 0.969 0.180 0.800
O 0.363 0.631 0.317
O 0.620 0.959 0.348
O 0.063 0.911 0.730
O 0.214 0.317 0.163
O 0.400 0.717 0.873
O 0.273 0.380 0.962
Mn has 4 or 5 O at 1.79–2.08 Å; Sn has 6 or 7 O at 1.93–2.29 Å; N has 2 or 3 O at 1.18–1.32 Å.

The lowest states of the two searches for MnSn2N6O19, in the potential:
group  atoms  Å³/atom  meV/atom
P1        56    12.85       0.0
P1        56    12.79       9.4
P1        56    12.56      12.5
P1        56    12.71      12.9
P1        56    13.51      12.9
P1        56    12.43      13.3
P1        56    13.75      13.7
P1        56    12.69      14.1
P1        56    13.38      14.2
P1        56    13.41      17.4
P1        56    13.62      19.0
P1        56    13.91      20.8

The lowest of them:
P1; a 6.345, b 8.209, c 14.122, α 92.5, β 99.9, γ 95.8
Mn 0.157 0.270 0.280
Mn 0.746 0.383 0.747
Sn 0.559 0.058 0.217
Sn 0.974 0.902 0.215
Sn 0.307 0.518 0.683
Sn 0.877 0.653 0.617
N 0.289 0.161 0.776
N 0.213 0.836 0.395
N 0.754 0.985 0.673
N 0.723 0.609 0.435
N 0.202 0.342 0.481
N 0.583 0.156 0.402
N 0.497 0.659 0.093
N 0.003 0.874 0.980
N 0.079 0.561 0.197
N 0.864 0.390 0.933
N 0.456 0.205 0.055
N 0.415 0.687 0.883
O 0.304 0.753 0.344
O 0.657 0.601 0.351
O 0.390 0.063 0.801
O 0.007 0.861 0.356
O 0.711 0.738 0.491
O 0.283 0.898 0.474
O 0.570 0.926 0.651
O 0.199 0.322 0.569
O 0.588 0.191 0.485
O 0.250 0.040 0.221
O 0.817 0.132 0.690
O 0.295 0.464 0.453
O 0.630 0.019 0.370
O 0.104 0.229 0.422
O 0.527 0.254 0.334
O 0.912 0.888 0.683
O 0.870 0.128 0.223
O 0.657 0.837 0.187
O 0.867 0.276 0.866
O 0.178 0.683 0.603
O 0.799 0.520 0.904
O 0.607 0.569 0.084
O 0.005 0.891 0.898
O 0.921 0.363 0.017
O 0.935 0.953 0.041
O 0.935 0.520 0.241
O 0.456 0.050 0.055
O 0.523 0.792 0.941
O 0.000 0.482 0.714
O 0.077 0.694 0.150
O 0.413 0.277 0.983
O 0.438 0.701 0.794
O 0.507 0.280 0.139
O 0.292 0.576 0.904
O 0.231 0.479 0.194
O 0.619 0.532 0.659
O 0.447 0.338 0.758
O 0.813 0.496 0.480
Mn has 4 or 5 O at 1.88–2.36 Å; Sn has 5 to 7 O at 1.95–2.30 Å; N has 1 to 3 O at 1.08–1.37 Å.

The lowest states of the two searches for Mn2SnN6O20, in the potential:
group  atoms  Å³/atom  meV/atom
P1        58    13.74       0.0
P1        58    13.73       0.8
P1        58    13.47       2.1
P1        58    13.36       2.5
P1        58    13.54       3.3
P1        58    13.73       3.5
P1        58    15.08      33.7
P1        58    14.93      36.3
P1        58    14.89      39.3
P1        58    16.07      41.9
P1        58    15.11      42.8
P1        58    15.13      43.1

The lowest of them:
P1; a 7.446, b 10.702, c 11.556, α 66.5, β 71.6, γ 87.8
Mn 0.424 0.650 0.630
Mn 0.868 0.047 0.532
Mn 0.486 0.109 0.740
Mn 0.382 0.447 0.341
Sn 0.366 0.753 0.320
Sn 0.690 0.295 0.386
N 0.901 0.949 0.786
N 0.058 0.450 0.228
N 0.725 0.822 0.521
N 0.123 0.904 0.225
N 0.626 0.956 0.133
N 0.102 0.576 0.810
N 0.687 0.594 0.067
N 0.888 0.243 0.831
N 0.280 0.145 0.450
N 0.589 0.466 0.779
N 0.309 0.214 0.076
N 0.050 0.487 0.550
O 0.880 0.870 0.901
O 0.732 0.058 0.061
O 0.889 0.881 0.474
O 0.142 0.780 0.234
O 0.591 0.862 0.590
O 0.577 0.438 0.687
O 0.011 0.428 0.146
O 0.577 0.390 0.238
O 0.604 0.608 0.003
O 0.836 0.908 0.713
O 0.408 0.956 0.783
O 0.694 0.719 0.501
O 0.226 0.940 0.279
O 0.179 0.693 0.775
O 0.324 0.206 0.717
O 0.324 0.726 0.501
O 0.201 0.504 0.749
O 0.608 0.895 0.259
O 0.961 0.565 0.592
O 0.493 0.622 0.250
O 0.932 0.432 0.343
O 0.182 0.541 0.429
O 0.448 0.128 0.446
O 0.650 0.394 0.867
O 0.220 0.262 0.420
O 0.023 0.976 0.171
O 0.985 0.261 0.875
O 0.979 0.068 0.733
O 0.492 0.395 0.466
O 0.867 0.160 0.367
O 0.226 0.492 0.206
O 0.168 0.044 0.486
O 0.529 0.582 0.779
O 0.560 0.119 0.850
O 0.948 0.528 0.894
O 0.251 0.275 0.986
O 0.678 0.161 0.588
O 0.032 0.362 0.606
O 0.522 0.899 0.096
O 0.358 0.246 0.150
Mn has 4 to 6 O at 1.58–2.13 Å; Sn has 5 or 6 O at 1.92–2.33 Å; N has 1 to 3 O at 1.07–1.33 Å.

The lowest states of the two searches for MnSnN2O8, in the potential:
group  atoms  Å³/atom  meV/atom
P-1       24    12.02       0.0
P-1       24    12.02       0.0
P1        24    12.20       2.0
P1        24    12.10       2.1
P1        24    12.10       2.1
Pc        24    12.07       4.4
Pna21     48    12.09       4.6
Cc        24    12.12       5.3
Pc        24    12.27       5.7
Aea2      24    11.25       5.7
P1        24    12.88       8.2
P1        24    12.27       8.5

The lowest of them:
P-1; a 3.801, b 8.620, c 9.140, α 75.5, β 84.3, γ 87.0
Mn 2i 0.276 0.015 0.357
Sn 2i 0.735 0.661 0.476
N 2i 0.603 0.786 0.150
N 2i 0.599 0.331 0.209
O 2i 0.677 0.615 0.721
O 2i 0.671 0.806 0.016
O 2i 0.304 0.815 0.734
O 2i 0.358 0.863 0.206
O 2i 0.763 0.407 0.501
O 2i 0.781 0.678 0.241
O 2i 0.744 0.413 0.098
O 2i 0.224 0.106 0.552
Mn has 5 O at 2.10–2.25 Å; Sn has 6 O at 1.97–2.16 Å; N has 3 O at 1.18–1.30 Å.

The lowest states of the two searches for MnSn2N4O14, in the potential:
group  atoms  Å³/atom  meV/atom
P1        42    12.07       0.0
P1        21    12.32       1.2
P1        21    13.28       2.1
P1        21    13.51       2.3
P1        42    13.51       2.3
P1        21    13.50       2.4
P1        42    13.02      15.0
P-1       21    11.93      15.2
P1        21    13.52      20.7
P1        21    13.15      20.9
P1        21    13.39      21.1
P1        21    13.53      21.7

The lowest of them:
P1; a 3.865, b 7.143, c 18.983, α 90.2, β 93.6, γ 104.2
Mn 0.374 0.247 0.153
Mn 0.381 0.293 0.644
Sn 0.063 0.507 0.268
Sn 0.691 0.702 0.390
Sn 0.029 0.506 0.766
Sn 0.644 0.670 0.895
N 0.806 0.909 0.008
N 0.446 0.386 0.004
N 0.033 0.105 0.305
N 0.377 0.794 0.163
N 0.827 0.944 0.502
N 0.462 0.413 0.498
N 0.897 0.071 0.833
N 0.325 0.828 0.670
O 0.439 0.954 0.134
O 0.642 0.960 0.446
O 0.511 0.666 0.145
O 0.590 0.546 0.294
O 0.934 0.767 0.000
O 0.292 0.129 0.269
O 0.956 0.248 0.335
O 0.487 0.253 0.043
O 0.273 0.500 0.018
O 0.830 0.941 0.311
O 0.159 0.769 0.213
O 0.611 0.427 0.439
O 0.927 0.335 0.185
O 0.167 0.666 0.365
O 0.351 0.988 0.642
O 0.586 0.922 0.958
O 0.481 0.713 0.649
O 0.541 0.517 0.793
O 0.950 0.799 0.499
O 0.145 0.102 0.877
O 0.805 0.200 0.797
O 0.486 0.271 0.535
O 0.309 0.533 0.516
O 0.699 0.901 0.820
O 0.121 0.789 0.722
O 0.602 0.400 0.945
O 0.930 0.370 0.674
O 0.116 0.627 0.867
Mn has 4 or 5 O at 2.07–2.37 Å; Sn has 6 or 7 O at 1.95–2.27 Å; N has 2 or 3 O at 1.20–1.29 Å.

The lowest states of the two searches for Mn2SnN4O15, in the potential:
group  atoms  Å³/atom  meV/atom
P1        22    12.30       0.0
P1        44    12.01       2.7
P1        44    12.45       7.5
P1        22    12.27       9.7
P1        44    12.68      10.0
P1        44    12.20      10.1
P1        22    12.12      10.2
P1        22    12.65      14.3
P1        22    12.48      17.7
P1        22    12.62      18.0
P1        22    12.38      18.0
P1        44    12.03      19.2

The lowest of them:
P1; a 6.103, b 6.160, c 7.281, α 90.3, β 90.2, γ 98.6
Mn 0.231 0.793 0.152
Mn 0.690 0.550 0.197
Sn 0.755 0.037 0.071
N 0.373 0.466 0.884
N 0.987 0.683 0.512
N 0.695 0.076 0.722
N 0.287 0.207 0.314
O 0.547 0.980 0.838
O 0.834 0.310 0.195
O 0.940 0.803 0.092
O 0.536 0.803 0.193
O 0.659 0.088 0.563
O 0.327 0.390 0.735
O 0.572 0.469 0.946
O 0.146 0.661 0.405
O 0.409 0.381 0.348
O 0.226 0.535 0.984
O 0.149 0.117 0.417
O 0.787 0.641 0.452
O 0.879 0.152 0.801
O 0.312 0.118 0.150
O 0.019 0.740 0.669
Mn has 5 or 6 O at 1.83–2.17 Å; Sn has 5 O at 1.90–2.19 Å; N has 3 O at 1.18–1.33 Å.
